# A swap for F1-1: Ga2Ir3Pb3O12

Its self-consistent runs, the preliminary ones and those for corrections included. Energies and band edges depend on the cutoff and k-points, and different programs and functionals share no zero
| Program | Functional | Cutoff (eV) | Cell | Å³/atom | k-points | Energy (eV) | Pressure (GPa) | Largest force (eV/Å) |
| --- | --- | --- | --- | --- | --- | --- | --- | --- |
| Our DFT code | r2scan+rvv10 (spin) | 500 | Pb3Ga2Ir3O12 | 12.206 | 19 | −85981.89174 | −0.676 | 0.0690 |
| Our DFT code | r2scan+rvv10 (spin) | 500 | Pb3Ga2Ir3O12 | 12.162 | 88 | −85981.88379 | 0.012 | 0.0089 |
| Our DFT code | r2scan+rvv10 (spin) | 500 | Pb3Ga2Ir3O12 | 12.162 | 221 | −85981.88111 | 0.014 | 0.0119 |
| Our DFT code | r2scan+rvv10 (spin) | 500 | Pb12Ir12Ga8O48 | 12.162 | 10 | −343927.12118 | 0.005 | 0.0134 |
| Our DFT code | r2scan+rvv10 (spin) | 500 | Pb12Ir12Ga8O48 | 12.162 | 10 | −343927.12117 | 0.005 | 0.0134 |
| Our DFT code | r2scan+rvv10 (spin) | 500 | Pb12Ir12Ga8O48 | 12.162 | 10 | −343926.56192 | 0.535 | 0.0067 |
| Our DFT code | r2scan+rvv10 (spin) | 500 | Pb12Ga8Ir12O48 | 12.162 | 10 | −343926.07470 | 0.473 | 0.0094 |
| Our DFT code | r2scan+rvv10 (spin) | 500 | Pb3Ga2Ir3O12 | 12.162 | 338 | −85981.88016 | 0.014 | 0.0326 |
| Our DFT code | r2scan+rvv10 (spin) | 500 | Pb3Ga2Ir3O12 | 12.162 | 221 | −85981.88111 |  |  |
| Our DFT code | r2scan+rvv10 (spin) | 500 | Pb3Ga2Ir3O12 | 12.162 | 37 | −85981.87599 | 0.018 | 0.0385 |
| Our DFT code | r2scan+rvv10 (spin) | 500 | Pb12Ir12Ga8O48 | 12.162 | 86 | −343927.13650 | 0.001 | 0.0211 |
| Our DFT code | r2scan+rvv10 (spin) | 500 | Pb12Ga8Ir12O48 | 12.162 | 10 | −343927.50488 | −0.021 | 0.0097 |
| Our DFT code | r2scan+rvv10 (spin) | 500 | Pb12Ga8Ir12O48 | 12.162 | 10 | −343927.50488 | −0.021 | 0.0096 |
